# The study of a defect for F1-1: K6CaPbSe4O12F2

Its self-consistent runs, the preliminary ones and those for corrections included. Energies and band edges depend on the cutoff and k-points, and different programs and functionals share no zero. A gap that is reported also takes in k-points off these meshes
| Program | Functional | Cutoff (eV) | Cell | Å³/atom | k-points | Energy (eV) | Band edges on its mesh (eV) | Pressure (GPa) | Largest force (eV/Å) |
| --- | --- | --- | --- | --- | --- | --- | --- | --- | --- |
| Our DFT code | r2scan+rvv10 | 500 | K12Ca2Pb2Se8O24F4 | 16.963 | 7 | −106690.07661 | 4.7019 9.1522 | −0.259 | 0.1814 |
| Our DFT code | r2scan+rvv10 | 500 | K12Ca2Pb2Se8O24F4 | 16.947 | 7 | −106690.08281 | 4.7108 9.1807 | −0.000 | 0.0002 |
| Our DFT code | r2scan+rvv10 | 500 | K12Ca2Pb2Se8O24F4 | 16.947 | 26 | −106690.08264 | 4.7291 9.1747 | 0.000 | 0.0004 |
| Our DFT code | r2scan (the frozen core as stored) | 500 | K12Ca2Pb2Se8O24F4 | 16.947 | 7 | −106725.28829 | 4.7254 9.2301 | 0.894 | 0.0754 |
| Our DFT code | r2scan (the frozen core as stored) | 500 | K12Ca2Pb2Se8O24F4 | 16.947 | 26 | −106725.28812 | 4.7434 9.2237 | 0.894 | 0.0754 |
| Our DFT code | r2scan (the frozen core as stored) | 500 | K12Ca2Pb2Se8O24F4 | 16.947 | 26 | −106725.28812 | 4.7434 9.2237 |  |  |
| Our DFT code | hse06 (the frozen core as stored) | 500 | K12Ca2Pb2Se8O24F4 | 16.947 | 4 | −106544.15129 | 4.1851 9.5242 |  |  |
| Our DFT code | r2scan (the frozen core as stored) | 500 | K12Ca2Pb2Se8O24F4 | 16.947 | 14 | −106725.28808 | 4.7510 9.2461 | 0.894 | 0.0754 |
| VASP | r2scan | 420 | K12Ca2Pb2Se8O24F4 | 16.947 | 14 | −563.11159 |  | 0.152 | 0.2540 |
| VASP | r2scan+rvv10 | 420 | K12Ca2Pb2Se8O24F4 | 16.947 | 14 | −552.25432 |  | −0.688 | 0.3265 |
| Our DFT code | r2scan | 500 | K12Ca2Pb2Se8O24F4 | 16.947 | 7 | −106725.26359 | 4.7281 9.2327 | 0.919 | 0.0647 |
| Our DFT code | r2scan | 500 | K12Ca2Pb2Se8O24F4 | 16.947 | 26 | −106725.26342 | 4.7462 9.2264 | 0.919 | 0.0647 |
| Our DFT code | r2scan | 500 | K12Ca2Pb2Se8O24F4 | 16.947 | 7 | −106725.26359 | 4.7281 9.2327 |  |  |
| VASP | r2scan+rvv10 | 420 | Bi2 | 36.734 | 85 | −116.42882 |  | −0.655 | 0.0733 |
| VASP | r2scan+rvv10 | 420 | Ca1 | 43.109 | 56 | −6.74479 |  | −0.135 | 0.0000 |
| VASP | r2scan+rvv10 | 420 | F2 | 764.940 | 1 | −5.53649 |  | −0.132 | 0.5779 |
| VASP | r2scan+rvv10 | 420 | K1 | 76.265 | 35 | −5.71510 |  | −0.081 | 0.0000 |
| VASP | r2scan+rvv10 | 420 | Pb1 | 31.126 | 72 | −55.89972 |  | −0.529 | 0.0000 |
| VASP | r2scan+rvv10 | 420 | Se3 | 29.201 | 38 | −42.45748 |  | −0.683 | 0.0595 |
| Our DFT code | r2scan+rvv10 (spin) | 500 | Ca1F2 | 13.533 | 16 | −3446.72470 | 2.7686 10.6132 | −1.870 | 0.0000 |
| Our DFT code | r2scan+rvv10 | 500 | Ca1F2 | 13.255 | 10 | −3446.72978 | 2.9062 10.9388 | −0.036 | 0.0000 |
| Our DFT code | r2scan+rvv10 | 500 | Ca1F2 | 13.255 | 45 | −3446.72976 | 2.9702 10.9388 | −0.035 | 0.0000 |
| Our DFT code | r2scan+rvv10 (spin) | 500 | K4Se2O6 | 18.960 | 14 | −20534.05189 | 3.6829 8.4823 | −0.993 | 0.0543 |
| Our DFT code | r2scan+rvv10 | 500 | K4Se2O6 | 18.372 | 8 | −20534.07514 | 3.8619 8.7183 | 0.001 | 0.0061 |
| Our DFT code | r2scan+rvv10 | 500 | K4Se2O6 | 18.372 | 36 | −20534.07511 | 3.9335 8.6769 | 0.001 | 0.0060 |
| Our DFT code | r2scan+rvv10 (spin) | 500 | Pb2Se2O6 | 15.970 | 22 | −38194.24502 | 6.8376 10.6002 | −1.433 | 0.0476 |
| Our DFT code | r2scan+rvv10 | 500 | Pb2Se2O6 | 15.536 | 14 | −38194.26766 | 7.2784 10.7414 | 0.005 | 0.0128 |
| Our DFT code | r2scan+rvv10 | 500 | Pb2Se2O6 | 15.536 | 14 | −38194.26768 | 7.2768 10.7425 | 0.006 | 0.0041 |
| Our DFT code | r2scan+rvv10 | 500 | Pb2Se2O6 | 15.536 | 78 | −38194.26777 | 7.2769 10.8657 | 0.007 | 0.0038 |
| Our DFT code | r2scan+rvv10 (spin) | 500 | Bi8Se4O20 | 16.321 | 8 | −132521.97654 | 7.0808 10.5686 | −1.940 | 0.1303 |
| Our DFT code | r2scan+rvv10 | 500 | Bi8Se4O20 | 15.738 | 6 | −132522.08825 | 7.5739 11.1562 | 0.014 | 0.0181 |
| Our DFT code | r2scan+rvv10 | 500 | Bi8Se4O20 | 15.738 | 28 | −132522.08810 | 7.6666 10.9880 | 0.015 | 0.0180 |
| Our DFT code | r2scan+rvv10 (spin) | 500 | K2Ca1Se2O6 | 16.589 | 13 | −19272.21140 | 4.6938 9.5260 | −1.087 | 0.0452 |
| Our DFT code | r2scan+rvv10 | 500 | K2Ca1Se2O6 | 16.237 | 10 | −19272.22462 | 4.8840 9.7395 | −0.047 | 0.0352 |
| Our DFT code | r2scan+rvv10 | 500 | K2Ca1Se2O6 | 16.237 | 32 | −19272.22464 | 4.8918 9.7020 | −0.047 | 0.0353 |

Its other runs
| Program | Run | Functional | Cutoff or basis | Atoms | k-mesh | Charge | Energy (eV) | Levels round the gap (eV) |
| --- | --- | --- | --- | --- | --- | --- | --- | --- |
| VASP | supercell | pbesol | 420 eV | 104 | one point |  | −555.69755 | −0.456 −0.401 3.529 3.619 |
| VASP | supercell | pbesol | 420 eV | 104 | one point | +1 | −556.93897 | −0.473 −0.355 3.157 3.544 |
| VASP | supercell | pbesol | 420 eV | 104 | one point | +1 | −556.93776 | −0.474 −0.353 3.146 3.537 |
| VASP | supercell | pbesol | 420 eV | 104 | one point | -1 | −551.81697 | −0.279 2.169 3.513 3.609 |
| VASP | supercell | pbesol | 420 eV | 104 | one point | -1 | −552.21484 | −0.223 2.039 3.464 3.551 |
| VASP | supercell | pbesol | 420 eV | 104 | one point | -1 | −551.93396 | −0.315 2.142 3.443 3.503 |
| VASP | supercell | pbesol | 420 eV | 104 | one point | -1 | −552.15352 | −0.365 1.887 3.400 3.536 |
| VASP | supercell | pbesol | 420 eV | 104 | one point | -1 | −552.18110 | −0.231 2.083 3.485 3.565 |
| VASP | supercell | pbesol | 420 eV | 104 | one point | +1 | −556.94210 | −0.488 −0.295 3.161 3.520 |
| VASP | supercell | pbesol | 420 eV | 104 | one point |  | −554.24036 | −0.326 2.204 3.477 3.594; −0.407 −0.324 2.832 3.560 |
| VASP | supercell | pbesol | 420 eV | 104 | one point |  | −554.27362 | −0.298 1.792 3.392 3.553; −0.399 −0.296 2.495 3.519 |
| VASP | supercell | pbesol | 420 eV | 104 | one point |  | −554.23790 | −0.328 2.197 3.493 3.596; −0.400 −0.326 2.827 3.565 |
| VASP | supercell | r2scan+rvv10 | 420 eV | 104 | one point |  | −1104.62357 | −0.641 −0.572 3.892 3.990 |
| VASP | supercell | r2scan+rvv10 | 420 eV | 104 | one point | +1 | −1107.82088 | −0.648 −0.533 3.520 3.844 |
| VASP | supercell | r2scan+rvv10 | 420 eV | 104 | one point | -1 | −1102.74112 | −0.407 2.167 3.760 3.874 |
| VASP | supercell | r2scan+rvv10 | 420 eV | 104 | one point |  | −1105.11674 | −0.507 1.606 3.674 3.861; −0.589 −0.504 2.878 3.839 |
